# Phonons of F2-1 in DFT: NaZn6Cu6Ag5I24

Calculated with VASP (r²SCAN+rVV10) and phonopy.

## The displacements

| Run | Atom | Displacement (Å) | Energy above the undisplaced cell (meV) | Restoring force over displacement (eV/Å²) | Electronic steps |
| --- | --- | --- | --- | --- | --- |
| 1 | Na 1 | 0.0200 0.0000 0.0000 | 0.55 | 2.791 | 14 |
| 2 | Na 1 | −0.0057 0.0192 0.0000 | 0.42 | 1.723 | 13 |
| 3 | Na 1 | −0.0053 −0.0072 0.0179 | 0.56 | 2.438 | 14 |
| 4 | Cu 2 | 0.0200 0.0000 0.0000 | 0.59 | 2.881 | 14 |
| 5 | Cu 2 | −0.0057 0.0192 0.0000 | 0.55 | 2.957 | 12 |
| 6 | Cu 2 | −0.0053 −0.0072 0.0179 | 0.65 | 3.170 | 14 |
| 7 | Cu 3 | 0.0200 0.0000 0.0000 | 0.57 | 2.776 | 14 |
| 8 | Cu 3 | −0.0057 0.0192 0.0000 | 0.54 | 2.816 | 14 |
| 9 | Cu 3 | −0.0053 −0.0072 0.0179 | 0.68 | 3.347 | 11 |
| 10 | Cu 4 | 0.0200 0.0000 0.0000 | 0.57 | 2.707 | 14 |
| 11 | Cu 4 | −0.0057 0.0192 0.0000 | 0.53 | 2.818 | 14 |
| 12 | Cu 4 | −0.0053 −0.0072 0.0179 | 0.69 | 3.402 | 12 |
| 13 | Cu 5 | 0.0200 0.0000 0.0000 | 0.58 | 2.814 | 14 |
| 14 | Cu 5 | −0.0057 0.0192 0.0000 | 0.60 | 3.061 | 14 |
| 15 | Cu 5 | −0.0053 −0.0072 0.0179 | 0.59 | 3.101 | 14 |
| 16 | Cu 6 | 0.0200 0.0000 0.0000 | 0.55 | 2.733 | 14 |
| 17 | Cu 6 | −0.0057 0.0192 0.0000 | 0.58 | 2.963 | 14 |
| 18 | Cu 6 | −0.0053 −0.0072 0.0179 | 0.56 | 2.918 | 14 |
| 19 | Cu 7 | 0.0200 0.0000 0.0000 | 0.55 | 2.808 | 14 |
| 20 | Cu 7 | −0.0057 0.0192 0.0000 | 0.61 | 2.977 | 12 |
| 21 | Cu 7 | −0.0053 −0.0072 0.0179 | 0.57 | 2.982 | 14 |
| 22 | Zn 8 | 0.0200 0.0000 0.0000 | 1.06 | 5.188 | 12 |
| 23 | Zn 8 | −0.0057 0.0192 0.0000 | 1.04 | 5.395 | 14 |
| 24 | Zn 8 | −0.0053 −0.0072 0.0179 | 1.03 | 5.218 | 14 |
| 25 | Zn 9 | 0.0200 0.0000 0.0000 | 1.07 | 5.251 | 13 |
| 26 | Zn 9 | −0.0057 0.0192 0.0000 | 1.09 | 5.553 | 11 |
| 27 | Zn 9 | −0.0053 −0.0072 0.0179 | 1.03 | 5.308 | 14 |
| 28 | Zn 10 | 0.0200 0.0000 0.0000 | 1.05 | 5.035 | 13 |
| 29 | Zn 10 | −0.0057 0.0192 0.0000 | 1.08 | 5.363 | 13 |
| 30 | Zn 10 | −0.0053 −0.0072 0.0179 | 1.03 | 5.206 | 12 |
| 31 | Zn 11 | 0.0200 0.0000 0.0000 | 1.08 | 5.292 | 14 |
| 32 | Zn 11 | −0.0057 0.0192 0.0000 | 1.05 | 5.392 | 14 |
| 33 | Zn 11 | −0.0053 −0.0072 0.0179 | 0.96 | 4.621 | 14 |
| 34 | Zn 12 | 0.0200 0.0000 0.0000 | 1.08 | 5.320 | 11 |
| 35 | Zn 12 | −0.0057 0.0192 0.0000 | 1.01 | 5.215 | 11 |
| 36 | Zn 12 | −0.0053 −0.0072 0.0179 | 0.90 | 4.543 | 14 |
| 37 | Zn 13 | 0.0200 0.0000 0.0000 | 1.00 | 4.971 | 14 |
| 38 | Zn 13 | −0.0057 0.0192 0.0000 | 1.09 | 5.552 | 13 |
| 39 | Zn 13 | −0.0053 −0.0072 0.0179 | 0.94 | 4.570 | 14 |
| 40 | Ag 14 | 0.0200 0.0000 0.0000 | 0.34 | 2.557 | 14 |
| 41 | Ag 14 | −0.0057 0.0192 0.0000 | 0.72 | 2.811 | 12 |
| 42 | Ag 14 | −0.0053 −0.0072 0.0179 | 0.47 | 2.234 | 13 |
| 43 | Ag 15 | 0.0200 0.0000 0.0000 | 0.39 | 2.547 | 14 |
| 44 | Ag 15 | −0.0057 0.0192 0.0000 | 0.67 | 2.756 | 11 |
| 45 | Ag 15 | −0.0053 −0.0072 0.0179 | 0.52 | 2.330 | 14 |
| 46 | Ag 16 | 0.0200 0.0000 0.0000 | 0.59 | 2.691 | 13 |
| 47 | Ag 16 | −0.0057 0.0192 0.0000 | 0.61 | 3.006 | 14 |
| 48 | Ag 16 | −0.0053 −0.0072 0.0179 | 0.54 | 2.528 | 14 |
| 49 | Ag 17 | 0.0200 0.0000 0.0000 | 0.55 | 2.745 | 14 |
| 50 | Ag 17 | −0.0057 0.0192 0.0000 | 0.58 | 2.802 | 14 |
| 51 | Ag 17 | −0.0053 −0.0072 0.0179 | 0.53 | 2.538 | 13 |
| 52 | Ag 18 | 0.0200 0.0000 0.0000 | 0.55 | 2.631 | 14 |
| 53 | Ag 18 | −0.0057 0.0192 0.0000 | 0.65 | 2.966 | 14 |
| 54 | Ag 18 | −0.0053 −0.0072 0.0179 | 0.42 | 2.465 | 14 |
| 55 | I 19 | 0.0200 0.0000 0.0000 | 0.58 | 3.082 | 14 |
| 56 | I 19 | −0.0057 0.0192 0.0000 | 0.96 | 5.357 | 12 |
| 57 | I 19 | −0.0053 −0.0072 0.0179 | 0.88 | 4.377 | 12 |
| 58 | I 20 | 0.0200 0.0000 0.0000 | 1.13 | 5.940 | 14 |
| 59 | I 20 | −0.0057 0.0192 0.0000 | 0.45 | 2.599 | 14 |
| 60 | I 20 | −0.0053 −0.0072 0.0179 | 0.91 | 4.315 | 14 |
| 61 | I 21 | 0.0200 0.0000 0.0000 | 0.82 | 3.850 | 14 |
| 62 | I 21 | −0.0057 0.0192 0.0000 | 0.97 | 4.759 | 13 |
| 63 | I 21 | −0.0053 −0.0072 0.0179 | 0.98 | 4.537 | 13 |
| 64 | I 22 | 0.0200 0.0000 0.0000 | 1.06 | 4.996 | 13 |
| 65 | I 22 | −0.0057 0.0192 0.0000 | 1.07 | 4.875 | 14 |
| 66 | I 22 | −0.0053 −0.0072 0.0179 | 0.80 | 4.430 | 14 |
| 67 | I 23 | 0.0200 0.0000 0.0000 | 0.79 | 3.955 | 14 |
| 68 | I 23 | −0.0057 0.0192 0.0000 | 0.98 | 5.403 | 14 |
| 69 | I 23 | −0.0053 −0.0072 0.0179 | 0.93 | 4.762 | 14 |
| 70 | I 24 | 0.0200 0.0000 0.0000 | 1.16 | 6.199 | 14 |
| 71 | I 24 | −0.0057 0.0192 0.0000 | 0.55 | 2.779 | 12 |
| 72 | I 24 | −0.0053 −0.0072 0.0179 | 1.01 | 4.706 | 14 |
| 73 | I 25 | 0.0200 0.0000 0.0000 | 0.85 | 3.953 | 13 |
| 74 | I 25 | −0.0057 0.0192 0.0000 | 0.85 | 3.893 | 14 |
| 75 | I 25 | −0.0053 −0.0072 0.0179 | 0.88 | 4.282 | 13 |
| 76 | I 26 | 0.0200 0.0000 0.0000 | 1.01 | 4.625 | 13 |
| 77 | I 26 | −0.0057 0.0192 0.0000 | 1.09 | 5.059 | 14 |
| 78 | I 26 | −0.0053 −0.0072 0.0179 | 0.78 | 4.175 | 14 |
| 79 | I 27 | 0.0200 0.0000 0.0000 | 0.79 | 3.949 | 14 |
| 80 | I 27 | −0.0057 0.0192 0.0000 | 0.96 | 5.301 | 14 |
| 81 | I 27 | −0.0053 −0.0072 0.0179 | 0.92 | 4.696 | 13 |
| 82 | I 28 | 0.0200 0.0000 0.0000 | 1.08 | 5.833 | 14 |
| 83 | I 28 | −0.0057 0.0192 0.0000 | 0.54 | 2.825 | 14 |
| 84 | I 28 | −0.0053 −0.0072 0.0179 | 1.00 | 4.624 | 14 |
| 85 | I 29 | 0.0200 0.0000 0.0000 | 0.82 | 3.886 | 14 |
| 86 | I 29 | −0.0057 0.0192 0.0000 | 0.98 | 4.785 | 14 |
| 87 | I 29 | −0.0053 −0.0072 0.0179 | 0.98 | 4.544 | 14 |
| 88 | I 30 | 0.0200 0.0000 0.0000 | 1.07 | 5.031 | 14 |
| 89 | I 30 | −0.0057 0.0192 0.0000 | 1.14 | 5.237 | 14 |
| 90 | I 30 | −0.0053 −0.0072 0.0179 | 0.83 | 4.503 | 14 |
| 91 | I 31 | 0.0200 0.0000 0.0000 | 0.97 | 4.516 | 13 |
| 92 | I 31 | −0.0057 0.0192 0.0000 | 0.97 | 5.063 | 14 |
| 93 | I 31 | −0.0053 −0.0072 0.0179 | 0.86 | 4.772 | 14 |
| 94 | I 32 | 0.0200 0.0000 0.0000 | 1.12 | 6.356 | 14 |
| 95 | I 32 | −0.0057 0.0192 0.0000 | 0.69 | 3.235 | 12 |
| 96 | I 32 | −0.0053 −0.0072 0.0179 | 1.01 | 4.781 | 14 |
| 97 | I 33 | 0.0200 0.0000 0.0000 | 0.84 | 3.820 | 14 |
| 98 | I 33 | −0.0057 0.0192 0.0000 | 0.98 | 5.342 | 13 |
| 99 | I 33 | −0.0053 −0.0072 0.0179 | 0.99 | 4.573 | 13 |
| 100 | I 34 | 0.0200 0.0000 0.0000 | 0.92 | 4.847 | 14 |
| 101 | I 34 | −0.0057 0.0192 0.0000 | 1.30 | 5.940 | 14 |
| 102 | I 34 | −0.0053 −0.0072 0.0179 | 0.83 | 4.527 | 14 |
| 103 | I 35 | 0.0200 0.0000 0.0000 | 1.00 | 4.663 | 13 |
| 104 | I 35 | −0.0057 0.0192 0.0000 | 0.94 | 4.987 | 14 |
| 105 | I 35 | −0.0053 −0.0072 0.0179 | 0.90 | 5.001 | 14 |
| 106 | I 36 | 0.0200 0.0000 0.0000 | 1.15 | 6.443 | 14 |
| 107 | I 36 | −0.0057 0.0192 0.0000 | 0.68 | 3.248 | 14 |
| 108 | I 36 | −0.0053 −0.0072 0.0179 | 1.03 | 4.864 | 14 |
| 109 | I 37 | 0.0200 0.0000 0.0000 | 0.84 | 3.812 | 14 |
| 110 | I 37 | −0.0057 0.0192 0.0000 | 0.96 | 5.211 | 13 |
| 111 | I 37 | −0.0053 −0.0072 0.0179 | 0.95 | 4.377 | 14 |
| 112 | I 38 | 0.0200 0.0000 0.0000 | 0.89 | 4.691 | 14 |
| 113 | I 38 | −0.0057 0.0192 0.0000 | 1.22 | 5.477 | 14 |
| 114 | I 38 | −0.0053 −0.0072 0.0179 | 0.80 | 4.356 | 13 |
| 115 | I 39 | 0.0200 0.0000 0.0000 | 0.97 | 4.536 | 13 |
| 116 | I 39 | −0.0057 0.0192 0.0000 | 0.98 | 5.048 | 14 |
| 117 | I 39 | −0.0053 −0.0072 0.0179 | 0.88 | 4.970 | 14 |
| 118 | I 40 | 0.0200 0.0000 0.0000 | 1.21 | 6.741 | 14 |
| 119 | I 40 | −0.0057 0.0192 0.0000 | 0.71 | 3.322 | 14 |
| 120 | I 40 | −0.0053 −0.0072 0.0179 | 1.04 | 4.960 | 13 |
| 121 | I 41 | 0.0200 0.0000 0.0000 | 0.85 | 3.860 | 14 |
| 122 | I 41 | −0.0057 0.0192 0.0000 | 1.00 | 5.453 | 14 |
| 123 | I 41 | −0.0053 −0.0072 0.0179 | 0.97 | 4.525 | 14 |
| 124 | I 42 | 0.0200 0.0000 0.0000 | 0.89 | 4.688 | 13 |
| 125 | I 42 | −0.0057 0.0192 0.0000 | 1.22 | 5.567 | 14 |
| 126 | I 42 | −0.0053 −0.0072 0.0179 | 0.83 | 4.493 | 14 |
| 127 | Na 1 | −0.0200 −0.0000 −0.0000 | 0.48 | 2.091 | 12 |
| 128 | Na 1 | 0.0057 −0.0192 −0.0000 | 0.74 | 3.324 | 13 |
| 129 | Na 1 | 0.0053 0.0072 −0.0179 | 0.42 | 2.023 | 12 |
| 130 | Cu 2 | −0.0200 −0.0000 −0.0000 | 0.60 | 3.038 | 14 |
| 131 | Cu 2 | 0.0057 −0.0192 −0.0000 | 0.59 | 2.732 | 14 |
| 132 | Cu 2 | 0.0053 0.0072 −0.0179 | 0.62 | 3.166 | 11 |
| 133 | Cu 3 | −0.0200 −0.0000 −0.0000 | 0.57 | 2.918 | 11 |
| 134 | Cu 3 | 0.0057 −0.0192 −0.0000 | 0.53 | 2.599 | 14 |
| 135 | Cu 3 | 0.0053 0.0072 −0.0179 | 0.66 | 3.363 | 14 |
| 136 | Cu 4 | −0.0200 −0.0000 −0.0000 | 0.54 | 2.836 | 13 |
| 137 | Cu 4 | 0.0057 −0.0192 −0.0000 | 0.55 | 2.616 | 14 |
| 138 | Cu 4 | 0.0053 0.0072 −0.0179 | 0.66 | 3.356 | 11 |
| 139 | Cu 5 | −0.0200 −0.0000 −0.0000 | 0.58 | 3.019 | 14 |
| 140 | Cu 5 | 0.0057 −0.0192 −0.0000 | 0.60 | 2.920 | 13 |
| 141 | Cu 5 | 0.0053 0.0072 −0.0179 | 0.65 | 3.102 | 13 |
| 142 | Cu 6 | −0.0200 −0.0000 −0.0000 | 0.58 | 2.956 | 13 |
| 143 | Cu 6 | 0.0057 −0.0192 −0.0000 | 0.57 | 2.819 | 14 |
| 144 | Cu 6 | 0.0053 0.0072 −0.0179 | 0.61 | 2.932 | 14 |
| 145 | Cu 7 | −0.0200 −0.0000 −0.0000 | 0.61 | 3.019 | 14 |
| 146 | Cu 7 | 0.0057 −0.0192 −0.0000 | 0.56 | 2.833 | 14 |
| 147 | Cu 7 | 0.0053 0.0072 −0.0179 | 0.63 | 2.979 | 14 |
| 148 | Zn 8 | −0.0200 −0.0000 −0.0000 | 1.05 | 5.217 | 14 |
| 149 | Zn 8 | 0.0057 −0.0192 −0.0000 | 1.04 | 5.149 | 13 |
| 150 | Zn 8 | 0.0053 0.0072 −0.0179 | 1.09 | 5.436 | 14 |
| 151 | Zn 9 | −0.0200 −0.0000 −0.0000 | 1.01 | 5.154 | 14 |
| 152 | Zn 9 | 0.0057 −0.0192 −0.0000 | 1.06 | 5.341 | 11 |
| 153 | Zn 9 | 0.0053 0.0072 −0.0179 | 1.04 | 5.135 | 14 |
| 154 | Zn 10 | −0.0200 −0.0000 −0.0000 | 1.04 | 5.374 | 13 |
| 155 | Zn 10 | 0.0057 −0.0192 −0.0000 | 1.05 | 5.200 | 13 |
| 156 | Zn 10 | 0.0053 0.0072 −0.0179 | 1.10 | 5.283 | 14 |
| 157 | Zn 11 | −0.0200 −0.0000 −0.0000 | 1.07 | 5.351 | 14 |
| 158 | Zn 11 | 0.0057 −0.0192 −0.0000 | 1.07 | 5.179 | 12 |
| 159 | Zn 11 | 0.0053 0.0072 −0.0179 | 0.91 | 4.546 | 13 |
| 160 | Zn 12 | −0.0200 −0.0000 −0.0000 | 1.11 | 5.564 | 14 |
| 161 | Zn 12 | 0.0057 −0.0192 −0.0000 | 1.00 | 4.870 | 14 |
| 162 | Zn 12 | 0.0053 0.0072 −0.0179 | 0.90 | 4.644 | 14 |
| 163 | Zn 13 | −0.0200 −0.0000 −0.0000 | 1.06 | 5.437 | 14 |
| 164 | Zn 13 | 0.0057 −0.0192 −0.0000 | 1.05 | 5.097 | 14 |
| 165 | Zn 13 | 0.0053 0.0072 −0.0179 | 0.93 | 4.620 | 12 |
| 166 | Ag 14 | −0.0200 −0.0000 −0.0000 | 0.72 | 2.750 | 12 |
| 167 | Ag 14 | 0.0057 −0.0192 −0.0000 | 0.38 | 2.639 | 14 |
| 168 | Ag 14 | 0.0053 0.0072 −0.0179 | 0.44 | 2.263 | 13 |
| 169 | Ag 15 | −0.0200 −0.0000 −0.0000 | 0.66 | 2.712 | 14 |
| 170 | Ag 15 | 0.0057 −0.0192 −0.0000 | 0.40 | 2.648 | 14 |
| 171 | Ag 15 | 0.0053 0.0072 −0.0179 | 0.41 | 2.330 | 13 |
| 172 | Ag 16 | −0.0200 −0.0000 −0.0000 | 0.50 | 2.832 | 14 |
| 173 | Ag 16 | 0.0057 −0.0192 −0.0000 | 0.56 | 2.868 | 11 |
| 174 | Ag 16 | 0.0053 0.0072 −0.0179 | 0.46 | 2.519 | 14 |
| 175 | Ag 17 | −0.0200 −0.0000 −0.0000 | 0.57 | 2.886 | 12 |
| 176 | Ag 17 | 0.0057 −0.0192 −0.0000 | 0.51 | 2.643 | 13 |
| 177 | Ag 17 | 0.0053 0.0072 −0.0179 | 0.48 | 2.514 | 12 |
| 178 | Ag 18 | −0.0200 −0.0000 −0.0000 | 0.52 | 2.745 | 14 |
| 179 | Ag 18 | 0.0057 −0.0192 −0.0000 | 0.52 | 2.799 | 12 |
| 180 | Ag 18 | 0.0053 0.0072 −0.0179 | 0.57 | 2.416 | 12 |
| 181 | I 19 | −0.0200 −0.0000 −0.0000 | 0.64 | 3.004 | 12 |
| 182 | I 19 | 0.0057 −0.0192 −0.0000 | 1.22 | 5.562 | 14 |
| 183 | I 19 | 0.0053 0.0072 −0.0179 | 0.86 | 4.310 | 14 |
| 184 | I 20 | −0.0200 −0.0000 −0.0000 | 1.19 | 5.713 | 14 |
| 185 | I 20 | 0.0057 −0.0192 −0.0000 | 0.60 | 2.624 | 13 |
| 186 | I 20 | 0.0053 0.0072 −0.0179 | 0.83 | 4.396 | 14 |
| 187 | I 21 | −0.0200 −0.0000 −0.0000 | 0.73 | 3.881 | 12 |
| 188 | I 21 | 0.0057 −0.0192 −0.0000 | 0.96 | 4.917 | 13 |
| 189 | I 21 | 0.0053 0.0072 −0.0179 | 0.82 | 4.473 | 14 |
| 190 | I 22 | −0.0200 −0.0000 −0.0000 | 0.91 | 4.811 | 14 |
| 191 | I 22 | 0.0057 −0.0192 −0.0000 | 0.93 | 5.156 | 14 |
| 192 | I 22 | 0.0053 0.0072 −0.0179 | 0.99 | 4.486 | 14 |
| 193 | I 23 | −0.0200 −0.0000 −0.0000 | 0.75 | 3.767 | 14 |
| 194 | I 23 | 0.0057 −0.0192 −0.0000 | 1.22 | 5.628 | 14 |
| 195 | I 23 | 0.0053 0.0072 −0.0179 | 0.97 | 4.693 | 14 |
| 196 | I 24 | −0.0200 −0.0000 −0.0000 | 1.28 | 5.989 | 12 |
| 197 | I 24 | 0.0057 −0.0192 −0.0000 | 0.57 | 2.784 | 14 |
| 198 | I 24 | 0.0053 0.0072 −0.0179 | 0.88 | 4.770 | 13 |
| 199 | I 25 | −0.0200 −0.0000 −0.0000 | 0.74 | 4.015 | 11 |
| 200 | I 25 | 0.0057 −0.0192 −0.0000 | 0.72 | 3.965 | 14 |
| 201 | I 25 | 0.0053 0.0072 −0.0179 | 0.82 | 4.230 | 13 |
| 202 | I 26 | −0.0200 −0.0000 −0.0000 | 0.80 | 4.418 | 14 |
| 203 | I 26 | 0.0057 −0.0192 −0.0000 | 0.99 | 5.370 | 13 |
| 204 | I 26 | 0.0053 0.0072 −0.0179 | 0.90 | 4.222 | 14 |
| 205 | I 27 | −0.0200 −0.0000 −0.0000 | 0.75 | 3.760 | 14 |
| 206 | I 27 | 0.0057 −0.0192 −0.0000 | 1.21 | 5.502 | 12 |
| 207 | I 27 | 0.0053 0.0072 −0.0179 | 0.95 | 4.644 | 14 |
| 208 | I 28 | −0.0200 −0.0000 −0.0000 | 1.20 | 5.620 | 14 |
| 209 | I 28 | 0.0057 −0.0192 −0.0000 | 0.59 | 2.815 | 14 |
| 210 | I 28 | 0.0053 0.0072 −0.0179 | 0.87 | 4.684 | 13 |
| 211 | I 29 | −0.0200 −0.0000 −0.0000 | 0.74 | 3.915 | 14 |
| 212 | I 29 | 0.0057 −0.0192 −0.0000 | 0.97 | 4.929 | 14 |
| 213 | I 29 | 0.0053 0.0072 −0.0179 | 0.83 | 4.477 | 14 |
| 214 | I 30 | −0.0200 −0.0000 −0.0000 | 0.90 | 4.822 | 14 |
| 215 | I 30 | 0.0057 −0.0192 −0.0000 | 1.01 | 5.544 | 13 |
| 216 | I 30 | 0.0053 0.0072 −0.0179 | 0.99 | 4.566 | 14 |
| 217 | I 31 | −0.0200 −0.0000 −0.0000 | 0.78 | 4.232 | 14 |
| 218 | I 31 | 0.0057 −0.0192 −0.0000 | 1.08 | 5.206 | 14 |
| 219 | I 31 | 0.0053 0.0072 −0.0179 | 1.04 | 4.729 | 14 |
| 220 | I 32 | −0.0200 −0.0000 −0.0000 | 1.37 | 6.154 | 14 |
| 221 | I 32 | 0.0057 −0.0192 −0.0000 | 0.59 | 3.166 | 14 |
| 222 | I 32 | 0.0053 0.0072 −0.0179 | 0.91 | 4.835 | 14 |
| 223 | I 33 | −0.0200 −0.0000 −0.0000 | 0.70 | 3.899 | 14 |
| 224 | I 33 | 0.0057 −0.0192 −0.0000 | 1.19 | 5.537 | 14 |
| 225 | I 33 | 0.0053 0.0072 −0.0179 | 0.82 | 4.497 | 13 |
| 226 | I 34 | −0.0200 −0.0000 −0.0000 | 0.99 | 4.705 | 14 |
| 227 | I 34 | 0.0057 −0.0192 −0.0000 | 1.13 | 6.275 | 14 |
| 228 | I 34 | 0.0053 0.0072 −0.0179 | 0.99 | 4.579 | 14 |
| 229 | I 35 | −0.0200 −0.0000 −0.0000 | 0.81 | 4.370 | 14 |
| 230 | I 35 | 0.0057 −0.0192 −0.0000 | 1.07 | 5.122 | 14 |
| 231 | I 35 | 0.0053 0.0072 −0.0179 | 1.08 | 4.946 | 14 |
| 232 | I 36 | −0.0200 −0.0000 −0.0000 | 1.38 | 6.238 | 14 |
| 233 | I 36 | 0.0057 −0.0192 −0.0000 | 0.61 | 3.186 | 12 |
| 234 | I 36 | 0.0053 0.0072 −0.0179 | 0.93 | 4.923 | 12 |
| 235 | I 37 | −0.0200 −0.0000 −0.0000 | 0.70 | 3.884 | 13 |
| 236 | I 37 | 0.0057 −0.0192 −0.0000 | 1.16 | 5.410 | 14 |
| 237 | I 37 | 0.0053 0.0072 −0.0179 | 0.78 | 4.305 | 13 |
| 238 | I 38 | −0.0200 −0.0000 −0.0000 | 0.97 | 4.557 | 14 |
| 239 | I 38 | 0.0057 −0.0192 −0.0000 | 1.04 | 5.807 | 14 |
| 240 | I 38 | 0.0053 0.0072 −0.0179 | 0.96 | 4.411 | 11 |
| 241 | I 39 | −0.0200 −0.0000 −0.0000 | 0.78 | 4.253 | 14 |
| 242 | I 39 | 0.0057 −0.0192 −0.0000 | 1.07 | 5.201 | 14 |
| 243 | I 39 | 0.0053 0.0072 −0.0179 | 1.09 | 4.932 | 14 |
| 244 | I 40 | −0.0200 −0.0000 −0.0000 | 1.43 | 6.520 | 14 |
| 245 | I 40 | 0.0057 −0.0192 −0.0000 | 0.61 | 3.251 | 14 |
| 246 | I 40 | 0.0053 0.0072 −0.0179 | 0.95 | 5.025 | 14 |
| 247 | I 41 | −0.0200 −0.0000 −0.0000 | 0.71 | 3.936 | 14 |
| 248 | I 41 | 0.0057 −0.0192 −0.0000 | 1.22 | 5.648 | 13 |
| 249 | I 41 | 0.0053 0.0072 −0.0179 | 0.82 | 4.462 | 14 |
| 250 | I 42 | −0.0200 −0.0000 −0.0000 | 0.96 | 4.550 | 14 |
| 251 | I 42 | 0.0057 −0.0192 −0.0000 | 1.07 | 5.883 | 13 |
| 252 | I 42 | 0.0053 0.0072 −0.0179 | 0.98 | 4.548 | 13 |

## The run that the report quotes

```
DAV:   8    -0.814840139992E+03    0.32949E-04   -0.22968E-04  7020   0.159E-01    0.445E-02
DAV:   9    -0.814840133492E+03    0.65001E-05   -0.91840E-05  7500   0.940E-02    0.336E-02
DAV:  10    -0.814840131111E+03    0.23802E-05   -0.30833E-05  5550   0.168E-02    0.241E-02
DAV:  11    -0.814840128252E+03    0.28596E-05   -0.40038E-06  4410   0.152E-02    0.119E-02
DAV:  12    -0.814840131031E+03   -0.27788E-05   -0.54021E-06  5670   0.166E-02    0.148E-02
DAV:  13    -0.814840133977E+03   -0.29461E-05   -0.12900E-06  2970   0.857E-03    0.591E-03
DAV:  14    -0.814840134262E+03   -0.28477E-06   -0.49102E-07  2880   0.459E-03
   1 F= -.81484013E+03 E0= -.81484013E+03  d E =-.714051E-21
```

```
  FREE ENERGIE OF THE ION-ELECTRON SYSTEM (eV)
  ---------------------------------------------------
  free  energy   TOTEN  =      -814.84013426 eV

  energy  without entropy=     -814.84013426  energy(sigma->0) =     -814.84013426
 POSITION                                       TOTAL-FORCE (eV/Angst)
 -----------------------------------------------------------------------------------
      3.23780      4.49569      2.74592         0.000400      0.002265     -0.001617
      0.83641      1.07148      4.13083        -0.000056      0.002377     -0.000144
      2.45871      8.46454      4.10782        -0.001356     -0.000073     -0.000225
      7.40081      4.76605      4.09848         0.012048     -0.003367      0.017826
     -3.27319      5.91578      8.03784         0.004908     -0.006049     -0.005616
      1.67123      2.23097      8.05448         0.000021      0.000731      0.000887
      6.61880     -1.46907      8.05277         0.001305     -0.001392      0.001880
      0.04809      0.09117      0.00430         0.000674      0.002178      0.002721
     -1.58737      3.08714     10.75545        -0.000283     -0.000174      0.000930
      3.36783     -0.63493     10.74156        -0.001916     -0.000552      0.000224
      6.52772      8.74616      5.40974        -0.001024      0.001832     -0.000326
     -0.02534      5.08474      5.45194         0.062895      0.022820     -0.016245
      4.93366      1.40975      5.47581        -0.001003     -0.001051      0.000033
     -1.67534      8.13585      2.75109         0.009724     -0.005468     -0.000240
      8.14806      0.81213      2.76440         0.005956     -0.004585     -0.003138
     -0.75794     -1.02524      9.39007        -0.003254     -0.001233     -0.003057
      0.84722      6.30177      9.45145        -0.000236     -0.001583     -0.003002
      5.77635      2.64752      9.42451        -0.000978     -0.003544      0.002940
      0.50259      3.54824      3.40110         0.007979      0.001185     -0.009432
      4.30191      2.70291      0.62825        -0.000717     -0.000143     -0.001465
      1.71977     -0.15664      2.01654         0.000674     -0.002433     -0.002641
      0.11702      7.65797      4.90080         0.001315      0.003917     -0.000977
      5.53811     -0.04762      3.38857         0.000965      0.004885     -0.001292
      5.89168     10.13219      0.73003        -0.000530     -0.000437     -0.001100
      3.34844      7.34439      1.93470         0.000607     -0.000487     -0.002302
      5.09174      3.98174      5.00969         0.014342      0.002687      0.005978
      7.16661      7.25053      3.35204         0.002966     -0.000703      0.002868
     -0.64754      6.44340      0.71349        -0.001418      0.000073     -0.000453
      8.23684      3.51395      1.98122         0.002754     -0.002105      0.000003
     -1.52382      0.31032      4.91201        -0.004117     -0.001306      0.000577
     -0.79687      1.68960      8.67487        -0.002362     -0.004041      0.002859
      2.47204      0.69827      6.11336         0.003105     -0.001834      0.000332
      0.17740     -2.62306      7.25651        -0.000237      0.000211     -0.002069
     -1.79027      5.61354     10.14762         0.002675      0.000086      0.004812
      4.15004     -2.00681      8.65136        -0.003064     -0.000189      0.001115
      4.08783      8.02404      6.08703         0.002744     -0.001654      0.000357
      1.79261      4.71555      7.30243         0.008670      0.004472      0.001943
      3.15597      1.91169     10.16707         0.002157      0.000005      0.002687
      5.72602      5.36200      8.70830         0.003891     -0.003825     -0.005839
     -2.44437      4.37542      6.11439        -0.132831     -0.008563      0.009096
      6.73998      1.01918      7.32678         0.000897      0.006764     -0.001098
     -3.36678     -1.74796     10.17452         0.001712      0.000301      0.002209
 -----------------------------------------------------------------------------------
    total drift:                               -0.000906     -0.003423      0.000059
```

Further known sources of error: the phonons' missing dipole–dipole term.
